# A shear to the peak of the stress for S2: KLuBr4

Its self-consistent runs. A gap that is reported also takes in k-points off these meshes
| Program | Functional | Cutoff (eV) | Cell | Å³/atom | k-points | Energy (eV) | Band edges on its mesh (eV) | Pressure (GPa) | Largest force (eV/Å) |
| --- | --- | --- | --- | --- | --- | --- | --- | --- | --- |
| Our DFT code | r2scan+rvv10 | 500 | K4Lu4Br16 | 33.691 | 10 | −109843.32363 | 2.3617 7.0607 | −0.106 | 0.0018 |
| Our DFT code | r2scan+rvv10 | 500 | K4Lu4Br16 | 34.028 | 10 | −109843.31499 | 2.2639 6.9762 | −0.232 | 0.0016 |
| Our DFT code | r2scan+rvv10 | 500 | K4Lu4Br16 | 34.028 | 10 | −109843.31118 | 2.2472 6.9905 | −0.236 | 0.0011 |
| Our DFT code | r2scan+rvv10 | 500 | K4Lu4Br16 | 34.028 | 10 | −109843.31032 | 2.2683 6.9814 | −0.246 | 0.0027 |
| Our DFT code | r2scan+rvv10 | 500 | K4Lu4Br16 | 33.427 | 10 | −109843.32591 | 2.4443 7.1196 | 0.011 | 0.0006 |
| Our DFT code | r2scan+rvv10 | 500 | K4Lu4Br16 | 33.452 | 10 | −109843.32594 | 2.4366 7.1139 | −0.001 | 0.0007 |
| Our DFT code | r2scan+rvv10 | 500 | K4Lu4Br16 | 32.739 | 10 | −109843.26859 | 2.7126 7.2889 | 0.292 | 0.0013 |
| Our DFT code | r2scan+rvv10 | 500 | K4Lu4Br16 | 33.341 | 10 | −109843.28531 | 2.5228 7.1485 | −0.012 | 0.0014 |
| Our DFT code | r2scan+rvv10 | 500 | K4Lu4Br16 | 33.321 | 10 | −109843.28538 | 2.5276 7.1539 | −0.001 | 0.0007 |
| Our DFT code | r2scan+rvv10 | 500 | K4Lu4Br16 | 33.146 | 10 | −109843.15196 | 2.6622 7.2097 | 0.064 | 0.0020 |
| Our DFT code | r2scan+rvv10 | 500 | K4Lu4Br16 | 33.265 | 10 | −109843.15249 | 2.6278 7.1809 | −0.003 | 0.0011 |
| Our DFT code | r2scan+rvv10 | 500 | K4Lu4Br16 | 33.269 | 10 | −109843.15284 | 2.6263 7.1792 | −0.002 | 0.0014 |
| Our DFT code | r2scan+rvv10 | 500 | K4Lu4Br16 | 33.218 | 10 | −109842.95256 | 2.7459 7.2048 | 0.059 | 0.0019 |
| Our DFT code | r2scan+rvv10 | 500 | K4Lu4Br16 | 33.361 | 10 | −109842.95328 | 2.6995 7.1718 | −0.004 | 0.0011 |
| Our DFT code | r2scan+rvv10 | 500 | K4Lu4Br16 | 33.351 | 10 | −109842.95301 | 2.7020 7.1746 | −0.000 | 0.0010 |
| Our DFT code | r2scan+rvv10 | 500 | K4Lu4Br16 | 33.431 | 10 | −109842.76070 | 2.7532 7.1785 | 0.078 | 0.0011 |
| Our DFT code | r2scan+rvv10 | 500 | K4Lu4Br16 | 33.633 | 10 | −109842.76359 | 2.6826 7.1346 | −0.007 | 0.0004 |
| Our DFT code | r2scan+rvv10 | 500 | K4Lu4Br16 | 33.620 | 10 | −109842.76367 | 2.6873 7.1379 | −0.001 | 0.0005 |
| Our DFT code | r2scan+rvv10 | 500 | K4Lu4Br16 | 33.310 | 10 | −109843.05857 | 2.6604 7.1770 | −0.008 | 0.0027 |
| Our DFT code | r2scan+rvv10 | 500 | K4Lu4Br16 | 33.289 | 10 | −109843.05855 | 2.6677 7.1822 | 0.001 | 0.0008 |
| Our DFT code | r2scan+rvv10 | 500 | K4Lu4Br16 | 33.391 | 10 | −109842.84821 | 2.7444 7.1742 | 0.034 | 0.0009 |
| Our DFT code | r2scan+rvv10 | 500 | K4Lu4Br16 | 33.476 | 10 | −109842.84866 | 2.7144 7.1542 | −0.006 | 0.0021 |
| Our DFT code | r2scan+rvv10 | 500 | K4Lu4Br16 | 33.320 | 10 | −109843.00663 | 2.6841 7.1782 | −0.002 | 0.0011 |
| Our DFT code | r2scan+rvv10 | 500 | K4Lu4Br16 | 33.413 | 10 | −109842.89957 | 2.7104 7.1641 | −0.005 | 0.0005 |
